# Inelastic neutron scattering: TlPd2Cl5, polymorph S17

The nominal charges in TlPd2Cl5 are Tl +1, Pd +2 and Cl -1.

Inelastic neutron scattering of polymorph S17: peaks of a powder's coherent one-phonon spectrum at 20 K, from the learned potential's phonons, averaged over Q from 2 to 10 1/Å
A peak is a bin, 0.60 meV wide, that stands over three combined standard errors above the dip between it and any higher one. The search starts after the first bin that lies wholly above 0.1 THz, and at most the ten highest are listed.
| Energy (meV) | THz | S (fm² per meV and atom) | Standard error of S over ten batches of directions |
| --- | --- | --- | --- |
| 2.1 | 0.51 | 1.3970 | ±0.0386 |
| 3.3 | 0.80 | 1.0086 | ±0.0175 |
| 5.1 | 1.24 | 0.5595 | ±0.0106 |
| 9.4 | 2.26 | 0.3902 | ±0.0110 |
| 10.6 | 2.55 | 0.4661 | ±0.0105 |
| 14.2 | 3.43 | 0.4925 | ±0.0102 |
| 17.2 | 4.16 | 0.2810 | ±0.0060 |
| 18.4 | 4.45 | 0.2484 | ±0.0079 |
| 21.4 | 5.18 | 0.2539 | ±0.0088 |
| 35.9 | 8.68 | 0.2802 | ±0.0072 |

Limits and warnings
The bars cover the sampling alone. Incoherent scattering, absorption, scattering by several phonons and the modes' widths are left out, as is which Q and E an instrument can reach.
For these phonons DFT's structure of S17 was relaxed afresh in the learned potential, which changed it by 1.0% in volume and up to 0.34 Å in an atom's place. The phonons are those of the result, which can differ from the search's structure too.
For Tl in S17 57% of the rms force isn't harmonic at 300 K, so that element's motion is rough from there.
No separate long-range electric term is added to the phonons, so the splitting of longitudinal from transverse optical modes is missing at Γ and rough near it.

Wall time and hardware
The phonons, the pair distributions and the neutron spectra together, in the learned potential, for S17 (16 atoms in the cell): 13 s on one H100 and 20 CPU cores, both shared with up to five other calculations.
